# Phonons of PbO in DFT: Li2Pb3XeO9

Calculated with VASP (r²SCAN+rVV10) and phonopy.

## The displacements

| Run | Atom | Displacement (Å) | Energy above the undisplaced cell (meV) | Restoring force over displacement (eV/Å²) | Electronic steps |
| --- | --- | --- | --- | --- | --- |
| 1 | O 1 | 0.0000 0.0107 0.0169 | 1.48 | 6.687 | 11 |
| 2 | O 1 | 0.0000 −0.0107 0.0169 | 1.69 | 6.771 | 13 |
| 3 | O 1 | 0.0176 −0.0095 0.0000 | 2.25 | 9.702 | 11 |
| 4 | Pb 33 | 0.0000 0.0107 0.0169 | 1.76 | 7.494 | 13 |
| 5 | Pb 33 | 0.0000 −0.0107 0.0169 | 1.60 | 7.285 | 11 |
| 6 | Pb 33 | 0.0176 −0.0095 0.0000 | 2.33 | 10.989 | 12 |
| 7 | O 1 | 0.0000 −0.0107 −0.0169 | 1.65 | 6.709 | 11 |
| 8 | O 1 | 0.0000 0.0107 −0.0169 | 1.45 | 6.705 | 11 |
| 9 | O 1 | −0.0176 0.0095 0.0000 | 2.01 | 9.357 | 11 |
| 10 | Pb 33 | 0.0000 −0.0107 −0.0169 | 1.63 | 7.238 | 11 |
| 11 | Pb 33 | 0.0000 0.0107 −0.0169 | 1.81 | 7.556 | 12 |
| 12 | Pb 33 | −0.0176 0.0095 0.0000 | 2.63 | 11.629 | 11 |

## The run that the report quotes

```
DAV:   5    -0.204328986566E+04    0.31658E-04   -0.11157E-02 11208   0.686E-01    0.145E-01
DAV:   6    -0.204328995373E+04   -0.88065E-04   -0.43086E-03 11296   0.272E-01    0.818E-02
DAV:   7    -0.204328984857E+04    0.10516E-03   -0.50460E-04 10472   0.154E-01    0.382E-02
DAV:   8    -0.204328985815E+04   -0.95878E-05   -0.29029E-04 10624   0.521E-02    0.134E-02
DAV:   9    -0.204328986327E+04   -0.51170E-05   -0.27613E-05  7752   0.294E-02    0.664E-03
DAV:  10    -0.204328986739E+04   -0.41201E-05   -0.72521E-06  5816   0.192E-02    0.404E-03
DAV:  11    -0.204328986896E+04   -0.15649E-05   -0.21050E-06  4032   0.102E-02
   1 F= -.20432899E+04 E0= -.20432899E+04  d E =-.394093E-29
```

```
  FREE ENERGIE OF THE ION-ELECTRON SYSTEM (eV)
  ---------------------------------------------------
  free  energy   TOTEN  =     -2043.28986896 eV

  energy  without entropy=    -2043.28986896  energy(sigma->0) =    -2043.28986896
 POSITION                                       TOTAL-FORCE (eV/Angst)
 -----------------------------------------------------------------------------------
      3.27331     -0.79288     13.24612        -0.098771      0.052137     -0.000918
      3.27331     -6.72507      8.53246        -0.003870      0.007250     -0.005327
      3.27331     -0.79288      3.81879        -0.001606      0.008702     -0.000934
      3.27331     -0.79288      8.53246        -0.003919      0.007160      0.003486
      8.79465     -6.72507      3.81879         0.011495      0.011955     -0.000934
      8.79465     -6.72507      8.53246         0.001116      0.009803      0.002846
      8.79465     -6.72507     13.24612         0.003953      0.003585     -0.000932
      8.79465     -0.79288      8.53246         0.001148      0.009794     -0.004766
      0.51265      0.79288      3.81879        -0.001451     -0.008187     -0.001302
      0.51265      0.79288      8.53246        -0.000097     -0.008683     -0.000030
      0.51265      0.79288     13.24612         0.005717     -0.008794     -0.001368
      0.51265     -5.13931      8.53246        -0.000030     -0.008771     -0.002691
      6.03398     -5.13931     13.24612        -0.001162     -0.013961     -0.001342
      6.03398      0.79288      8.53246        -0.001424     -0.010548      0.001779
      6.03398     -5.13931      3.81879        -0.013707      0.036028     -0.001283
      6.03398     -5.13931      8.53246        -0.001473     -0.010549     -0.004467
      5.00869     -0.79288     10.88929        -0.017099      0.025521     -0.018746
      5.00869     -0.79288     15.60296        -0.016986      0.025209      0.015680
      5.00869     -6.72507     10.88929        -0.000331      0.005271     -0.002535
      5.00869     -0.79288      6.17562        -0.000324      0.005237     -0.000088
     10.53003     -0.79288     10.88929         0.006300      0.012101     -0.002931
     10.53003     -6.72507      6.17562         0.006302      0.012186      0.000241
     10.53003     -6.72507     10.88929         0.003244      0.009590      0.000256
     10.53003     -6.72507     15.60296         0.003256      0.009606     -0.002855
      2.24802     -5.13931     10.88929         0.001563     -0.008976     -0.002490
      2.24802      0.79288      6.17562         0.001557     -0.008949      0.000596
      2.24802      0.79288     10.88929         0.004166     -0.012679      0.004412
      2.24802      0.79288     15.60296         0.004189     -0.012690     -0.006246
      7.76936     -5.13931     10.88929         0.001798     -0.010227     -0.001757
      7.76936     -5.13931     15.60296         0.001771     -0.010256     -0.000095
      7.76936      0.79288     10.88929        -0.001962     -0.005413     -0.000889
      7.76936     -5.13931      6.17562        -0.001892     -0.005357     -0.001020
      5.44355     -1.35370     13.24248         0.187977     -0.154703      0.001503
      5.46117     -7.29535      8.52881         0.005146     -0.006605      0.003742
      5.46117     -1.36316      3.81514         0.005047     -0.004932      0.001279
      5.46117     -1.36316      8.52881         0.005533     -0.006432     -0.001423
     10.98251     -7.29535      3.81514        -0.002743     -0.006244      0.001355
     10.98251     -7.29535      8.52881         0.000438     -0.007528     -0.000870
     10.98251     -7.29535     13.24248        -0.003924     -0.006882      0.001110
     10.98251     -1.36316      8.52881         0.000645     -0.007309      0.003171
      2.70050     -4.56902     13.24248         0.003984      0.006519      0.000973
      2.70050      1.36316      8.52881         0.003390      0.007836     -0.001399
      2.70050      1.36316     13.24248        -0.015825      0.033116      0.000908
      2.70050     -4.56902      8.52881         0.003105      0.007585      0.003885
      8.22184     -4.56902     13.24248        -0.000731      0.015001      0.001171
      8.22184     -4.56902     17.95614         0.003169      0.007175      0.000959
      8.22184     -4.56902      3.81514         0.003807     -0.003371      0.000862
      8.22184     -4.56902      8.52881         0.003811      0.007167      0.001301
      0.06017     -4.56902     10.88564        -0.004275      0.005261      0.001849
      0.06017      1.36316      6.17197        -0.004456      0.005117      0.000357
      0.06017      1.36316     10.88564        -0.007324      0.008526     -0.000207
      0.06017      1.36316     15.59931        -0.007445      0.008626      0.002773
      5.58150     -4.56902     10.88564        -0.003307      0.014140      0.006050
      5.58150     -4.56902     15.59931        -0.003167      0.014062     -0.003303
      5.58150      1.36316     10.88564         0.004109      0.014347     -0.008550
      5.58150     -4.56902      6.17197         0.003671      0.014442      0.010586
      2.82084     -1.36316     10.88564        -0.014806     -0.010082     -0.031921
      2.82084     -1.36316     15.59931        -0.014625     -0.010304      0.034301
      2.82084     -1.36316      1.45831        -0.002668     -0.006584      0.001872
      2.82084     -1.36316      6.17197        -0.002585     -0.006820      0.000088
      8.34217     -1.36316     10.88564        -0.014356     -0.012329      0.013712
      8.34217     -7.29535      6.17197        -0.014098     -0.012477     -0.011549
      8.34217     -7.29535     10.88564        -0.004436     -0.006800      0.000140
      8.34217     -1.36316      6.17197        -0.004536     -0.006613      0.001925
 -----------------------------------------------------------------------------------
    total drift:                               -0.000745      0.000348     -0.003303
```

## Frequencies at the wave vectors that the supercell holds, in THz

(0.250, 0.250, 0.500): 0.94 1.10 1.56 1.72 1.85 2.02 2.36 2.80 3.06 3.12 3.96 4.23 7.36 7.62 8.36 8.45 9.02 10.25 10.49 11.46 12.41 12.98 13.60 14.97

(0.000, 0.500, 0.000): 1.00 1.00 1.42 1.42 2.02 2.02 2.29 2.29 2.68 2.68 4.14 4.14 4.74 4.74 9.54 9.54 10.04 10.04 10.12 10.12 12.63 12.63 13.95 13.95

(0.500, 0.500, 0.000): 1.34 1.34 1.34 1.34 2.33 2.33 2.33 2.33 3.95 3.95 3.95 3.95 8.29 8.29 8.29 8.29 10.15 10.15 10.15 10.15 13.88 13.88 13.88 13.88

(0.500, 0.000, 0.000): 1.39 1.39 1.91 1.91 2.41 2.41 2.75 2.75 3.65 3.65 3.88 3.88 7.31 7.31 8.65 8.65 10.02 10.02 11.09 11.09 12.32 12.32 13.51 13.51

Further known sources of error: the phonons' missing dipole–dipole term.
